# Thermal expansion and heat capacity: KSe5Br3N4O3, polymorph S20

The nominal charges in KSe5Br3N4O3 are K +1, Se +4, Br -1, N -3 and O -2.

The phonons here are calculated in the learned interatomic potential that was used for the structure search.

## Polymorph S20

The structure (P1, 64 atoms) was taken from DFT and relaxed again in the learned potential, since phonons need a structure at rest in the forces that are used. Its volume went from 25.546 to 25.688 Å³ per atom, a change of 0.6%, and the furthest that an atom moved within the cell was 0.317 Å. The conventional cell is then a = 9.765, b = 13.100 and c = 14.768 Å, with α = 113.6°, β = 99.8° and γ = 99.9°.

The force constants come from moving each of the 64 atoms of the primitive cell by ±0.02 Å along three axes, in a supercell of 1536 atoms whose shortest repeat is 36.7 Å. On a mesh of 8×6×6 wave vectors, which avoids Γ, the frequencies reach 70.98 THz and average 7.99 THz. As interpolated, the lowest is imaginary, at 0.23i THz, and the 0.19% of the modes that are imaginary or under 0.1 THz are left out of every sum.

The softest interpolated modes were calculated again in supercells that hold their wave vectors, which are given in the conventional cell's reciprocal axes.

| q | Atoms in the supercell | Lowest mode as interpolated (THz) | Calculated directly (THz) |
| --- | --- | --- | --- |
| (0, 0, 1/2) | 128 | 0.28i | 0.23 |

The harmonic modes give the following.

| T (K) | Heat capacity at a fixed cell (J/(K mol of atoms)) | Vibrational entropy (J/(K mol of atoms)) |
| --- | --- | --- |
| 50 | 11.59 | 10.39 |
| 100 | 16.64 | 20.23 |
| 150 | 18.98 | 27.47 |
| 200 | 20.28 | 33.12 |
| 250 | 21.11 | 37.74 |
| 300 | 21.69 | 41.65 |
| 350 | 22.12 | 45.02 |
| 400 | 22.44 | 48.00 |
| 450 | 22.70 | 50.66 |
| 500 | 22.91 | 53.06 |
| 600 | 23.24 | 57.27 |
| 700 | 23.49 | 60.87 |
| 800 | 23.70 | 64.02 |
| 900 | 23.86 | 66.82 |
| 1000 | 24.00 | 69.34 |

As a test, six supercells were drawn from the harmonic phonons' own distribution of displacements, with zero-point motion. This is the rms force that the harmonic constants miss in them, as a share of the whole, at the first of 100, 300 and 600 K where it passes 40%. The test's supercell is smaller than the phonons', and has harmonic constants of its own. A large share need not shift an element's mean frequency much.

| T (K) | All atoms of S20 | N | O | K | Se | Br |
| --- | --- | --- | --- | --- | --- | --- |
| 100 | 96% | 98% | 27% | 36% | 26% | 36% |

Polymorph S20's thermal expansion couldn't be calculated. To first order, warming to 300 K would strain it by 4.4% in the mean and 29.1% along one direction, and that theory is used only up to 1.7% and 3%. On the 8×6×6 mesh that gives the expansion, which can miss softer modes between its points, its lowest interpolated branch reaches 0.23i THz, and so soft a branch can make the strains from warming far too large. For these phonons DFT's structure of S20 was relaxed afresh in the learned potential, which changed it by 0.6% in volume and up to 0.32 Å in an atom's place. The phonons are those of the result, which can differ from the search's structure too. With the force constants interpolated between the supercell's own wave vectors, S20 has imaginary modes down to 0.28i THz, which are left out of any sum that meets them. At q = (0, 0, 1/2) in the conventional cell's reciprocal axes, interpolation gives 0.28i THz, and a supercell that holds that wave vector gives 0.23 THz. So that mode is an artefact of the interpolation. In S20 96% of the rms force at 100 K isn't harmonic, so its values at that temperature and above are rough. No separate long-range electric term is added to the phonons, so the splitting of longitudinal from transverse optical modes is missing at Γ and rough near it. Values above room temperature assume that the phase survives.
